# The study of a defect in HSE06 for F1-1: CsAlSnAs2

Its self-consistent runs, the preliminary ones and those for corrections included. Energies and band edges depend on the cutoff and k-points, and different programs and functionals share no zero. A gap that is reported also takes in k-points off these meshes
| Program | Functional | Cutoff (eV) | Cell | Å³/atom | k-points | Energy (eV) | Band edges on its mesh (eV) | Pressure (GPa) | Largest force (eV/Å) |
| --- | --- | --- | --- | --- | --- | --- | --- | --- | --- |
| Our DFT code | r2scan+rvv10 | 500 | Cs4Al4Sn4As8 | 30.432 | 9 | −87959.02618 | 6.9259 7.9231 | −0.066 | 0.0405 |
| Our DFT code | r2scan+rvv10 | 500 | Cs4Al4Sn4As8 | 30.378 | 14 | −87959.05332 | 6.9328 7.9698 | 0.004 | 0.0040 |
| Our DFT code | r2scan+rvv10 | 500 | Cs4Al4Sn4As8 | 30.378 | 20 | −87959.05334 | 6.9328 7.9698 | 0.004 | 0.0042 |
| Our DFT code | r2scan (the frozen core as stored) | 500 | Cs4Al4Sn4As8 | 30.378 | 9 | −87987.43513 | 6.9560 8.0264 | 0.638 | 0.0632 |
| Our DFT code | r2scan (the frozen core as stored) | 500 | Cs4Al4Sn4As8 | 30.378 | 20 | −87987.45555 | 6.9547 8.0252 | 0.634 | 0.0559 |
| Our DFT code | r2scan (the frozen core as stored) | 500 | Cs4Al4Sn4As8 | 30.378 | 20 | −87987.45555 | 6.9547 8.0252 |  |  |
| Our DFT code | hse06 (the frozen core as stored) | 500 | Cs4Al4Sn4As8 | 30.378 | 6 | −87835.63512 | 6.7907 8.1024 |  |  |
| Our DFT code | r2scan (the frozen core as stored) | 500 | Cs4Al4Sn4As8 | 30.378 | 17 | −87987.45492 | 6.9548 8.0253 | 0.633 | 0.0544 |
| VASP | r2scan | 330 | Cs4Al4Sn4As8 | 30.378 | 17 | −354.45939 |  | 0.570 | 0.0437 |
| VASP | r2scan+rvv10 | 330 | Cs4Al4Sn4As8 | 30.378 | 17 | −350.02706 |  | −0.009 | 0.0364 |
| Our DFT code | r2scan | 500 | Cs4Al4Sn4As8 | 30.378 | 9 | −87987.44643 | 6.9567 8.0293 | 0.672 | 0.0483 |
| Our DFT code | r2scan | 500 | Cs4Al4Sn4As8 | 30.378 | 20 | −87987.46680 | 6.9554 8.0282 | 0.667 | 0.0411 |
| Our DFT code | r2scan | 500 | Cs4Al4Sn4As8 | 30.378 | 9 | −87987.44643 | 6.9567 8.0293 |  |  |
| Our DFT code | r2scan | 500 | Cs4Al4Sn4As8 | 30.378 | 28 | −87987.46597 | 6.9554 8.2214 |  |  |

Its other runs
| Program | Run | Functional | Cutoff or basis | Atoms | k-mesh | Charge | Energy (eV) | Levels round the gap (eV) |
| --- | --- | --- | --- | --- | --- | --- | --- | --- |
| VASP | supercell | pbesol | 300 eV | 60 | one point |  | −259.64974 | 2.777 3.031 4.522 4.632 |
| VASP | supercell | pbesol | 300 eV | 60 | one point | -1 | −254.40088 | 2.972 3.108 4.525 4.643 |
| VASP | supercell | pbesol | 300 eV | 60 | one point | -1 | −253.74353 | 3.082 3.225 4.540 4.638 |
| VASP | supercell | pbesol | 300 eV | 60 | one point | -1 | −253.49189 | 2.984 3.362 4.525 4.636 |
| VASP | supercell | pbesol | 300 eV | 60 | one point | +1 | −260.63662 | 2.896 2.938 3.139 4.544 |
| VASP | supercell | pbesol | 300 eV | 60 | one point | +1 | −260.63592 | 2.893 2.943 3.141 4.542 |
| VASP | supercell | pbesol | 300 eV | 60 | one point | +1 | −260.63671 | 2.895 2.937 3.139 4.543 |
| VASP | supercell | pbesol | 300 eV | 60 | one point |  | −257.53113 | 2.948 3.077 4.527 4.649; 2.901 2.962 3.152 4.539 |
| VASP | supercell | pbesol | 300 eV | 60 | one point |  | −257.53067 | 2.947 3.079 4.529 4.651; 2.904 2.960 3.154 4.540 |
| VASP | supercell | r2scan+rvv10 | 330 eV | 60 | one point |  | −1051.18792 | 3.223 3.452 5.232 5.337 |
| VASP | supercell | r2scan+rvv10 | 330 eV | 60 | one point | -1 | −1055.80441 | 3.492 3.580 5.281 5.384 |
| VASP | supercell distorted for a carrier | pbesol | 300 eV | 60 | one point | -1 | −254.31769 | 2.951 3.205 4.535 4.657 |
| VASP | supercell distorted for a carrier | pbesol | 300 eV | 60 | one point | -1 | −254.24740 | 2.960 3.289 4.527 4.656 |
| VASP | supercell distorted for a carrier | pbesol | 300 eV | 60 | one point | -1 | −254.27397 | 2.948 3.271 4.534 4.660 |
| VASP | supercell | hse06 | 330 eV | 60 | one point | -1 | −274.83188 | 3.276 3.402 5.436 5.554 |
| VASP | supercell | hse06 | 330 eV | 60 | one point |  | −281.10274 | 3.005 3.281 5.390 5.512 |
| VASP | supercell | hse06 | 330 eV | 60 | one point |  | −278.35895 | 3.220 3.339 5.434 5.562; 3.218 3.242 3.667 5.449 |
